# Thermodynamic integration for S1: Y2Ta2Po

Its self-consistent runs, the preliminary ones and those for corrections included. Energies and band edges depend on the cutoff and k-points, and different programs and functionals share no zero
| Program | Functional | Cutoff (eV) | Cell | Å³/atom | k-points | Energy (eV) | Pressure (GPa) | Largest force (eV/Å) |
| --- | --- | --- | --- | --- | --- | --- | --- | --- |
| VASP | r2scan+rvv10 | 600 | Y4Ta4Po2 | 26.378 | 43 | −404.01452 | 0.006 | 0.0428 |
| VASP | r2scan+rvv10 | 600 | Y8Ta8Po4 | 34.762 | 23 | −789.25148 | −3.990 | 4.0283 |
| VASP | r2scan+rvv10 | 600 | Y8Ta8Po4 | 26.480 | 19 | −806.12728 | 0.560 | 2.2241 |
| VASP | r2scan+rvv10 | 600 | Y8Ta8Po4 | 30.999 | 23 | −786.48405 | −1.779 | 4.8767 |
| VASP | r2scan+rvv10 | 600 | Y8Ta8Po4 | 27.701 | 19 | −801.62019 | 0.278 | 3.4799 |
| VASP | r2scan+rvv10 | 600 | Y8Ta8Po4 | 31.407 | 23 | −788.81782 | 0.808 | 5.0354 |
| VASP | r2scan+rvv10 | 600 | Y8Ta8Po4 | 27.902 | 19 | −800.83067 | −0.735 | 3.8847 |
| VASP | r2scan+rvv10 | 600 | Y8Ta8Po4 | 32.634 | 23 | −796.44096 | −5.975 | 2.8447 |
| VASP | r2scan+rvv10 | 600 | Y8Ta8Po4 | 27.498 | 19 | −803.36410 | −0.827 | 2.1189 |
| VASP | r2scan+rvv10 | 600 | Y8Ta8Po4 | 33.261 | 23 | −791.13089 | −2.747 | 3.1552 |
| VASP | r2scan+rvv10 | 600 | Y8Ta8Po4 | 28.644 | 19 | −804.34623 | −2.994 | 2.1149 |
| VASP | r2scan+rvv10 | 600 | Y8Ta8Po4 | 27.265 | 23 | −806.51558 | −1.281 | 1.7991 |
| VASP | r2scan+rvv10 | 600 | Y8Ta8Po4 | 26.903 | 19 | −803.81839 | 1.115 | 2.9733 |
| VASP | r2scan+rvv10 | 600 | Y8Ta8Po4 | 26.945 | 23 | −805.60827 | −0.024 | 2.8605 |
| VASP | r2scan+rvv10 | 600 | Y8Ta8Po4 | 46.767 | 19 | −772.21308 | −3.304 | 4.2876 |
| VASP | r2scan+rvv10 | 600 | Y8Ta8Po4 | 28.866 | 23 | −803.97340 | −4.686 | 2.3528 |
| VASP | r2scan+rvv10 | 600 | Y8Ta8Po4 | 30.484 | 19 | −790.89061 | −2.971 | 3.7095 |
| VASP | r2scan+rvv10 | 600 | Y8Ta8Po4 | 30.440 | 23 | −786.22939 | −1.217 | 3.7563 |
| VASP | r2scan+rvv10 | 600 | Y8Ta8Po4 | 30.538 | 19 | −790.23618 | −1.917 | 4.9327 |
